# A pull to the peak of the stress for F1-3: KTlV6Ag2Au2O18

Its self-consistent runs, the preliminary ones and those for corrections included. Energies and band edges depend on the cutoff and k-points, and different programs and functionals share no zero. A gap that is reported also takes in k-points off these meshes
| Program | Functional | Cutoff (eV) | Cell | Å³/atom | k-points | Energy (eV) | Band edges on its mesh (eV) | Pressure (GPa) | Largest force (eV/Å) |
| --- | --- | --- | --- | --- | --- | --- | --- | --- | --- |
| Our DFT code | r2scan+rvv10 | 500 | K2Tl2Ag4Au4V12O36 | 13.457 | 8 | −164522.89297 | 7.8683 9.4950 | 0.001 | 0.0038 |
| Our DFT code | r2scan+rvv10 | 500 | K2Tl2Ag4Au4V12O36 | 13.457 | 31 | −164522.89308 | 7.8684 9.5127 | 0.001 | 0.0037 |
| Our DFT code | r2scan+rvv10 | 500 | K2Tl2Ag4Au4V12O36 | 13.516 | 19 | −164522.87945 | 7.8184 9.4494 | −0.294 | 0.0009 |
| Our DFT code | r2scan+rvv10 | 500 | K2Tl2Ag4Au4V12O36 | 13.651 | 19 | −164522.85286 | 7.6250 9.3079 | −0.971 | 0.0014 |
| Our DFT code | r2scan+rvv10 | 500 | K2Tl2Ag4Au4V12O36 | 13.651 | 19 | −164522.82955 | 7.6775 9.2986 | −1.336 | 0.0008 |
| Our DFT code | r2scan+rvv10 | 500 | K2Tl2Ag4Au4V12O36 | 13.515 | 19 | −164522.86849 | 7.7956 9.4389 | −0.325 | 0.0023 |
| Our DFT code | r2scan+rvv10 | 500 | K2Tl2Ag4Au4V12O36 | 13.515 | 19 | −164522.87272 | 7.8157 9.4440 | −0.417 | 0.0013 |
| Our DFT code | r2scan+rvv10 | 500 | K2Tl2Ag4Au4V12O36 | 13.515 | 19 | −164522.86215 | 7.8168 9.4428 | −0.486 | 0.0019 |
| Our DFT code | r2scan+rvv10 | 500 | K2Tl2Ag4Au4V12O36 | 13.489 | 19 | −164522.88117 | 7.8465 9.4761 | −0.154 | 0.0008 |
| Our DFT code | r2scan+rvv10 | 500 | K2Tl2Ag4Au4V12O36 | 13.490 | 19 | −164522.88118 | 7.8456 9.4752 | −0.161 | 0.0017 |
| Our DFT code | r2scan+rvv10 | 500 | K2Tl2Ag4Au4V12O36 | 13.489 | 19 | −164522.88117 | 7.8461 9.4756 | −0.157 | 0.0013 |
| Our DFT code | r2scan+rvv10 | 500 | K2Tl2Ag4Au4V12O36 | 13.575 | 19 | −164522.71660 | 7.7959 9.3983 | −0.470 | 0.0016 |
| Our DFT code | r2scan+rvv10 | 500 | K2Tl2Ag4Au4V12O36 | 13.598 | 19 | −164522.71726 | 7.7732 9.3763 | −0.571 | 0.0007 |
| Our DFT code | r2scan+rvv10 | 500 | K2Tl2Ag4Au4V12O36 | 13.597 | 19 | −164522.71726 | 7.7742 9.3776 | −0.560 | 0.0014 |
| Our DFT code | r2scan+rvv10 | 500 | K2Tl2Ag4Au4V12O36 | 13.717 | 19 | −164522.27427 | 7.7141 9.2733 | −0.802 | 0.0016 |
| Our DFT code | r2scan+rvv10 | 500 | K2Tl2Ag4Au4V12O36 | 13.755 | 19 | −164522.27659 | 7.6790 9.2380 | −0.931 | 0.0023 |
| Our DFT code | r2scan+rvv10 | 500 | K2Tl2Ag4Au4V12O36 | 13.762 | 19 | −164522.27662 | 7.6721 9.2311 | −0.949 | 0.0018 |
| Our DFT code | r2scan+rvv10 | 500 | K2Tl2Ag4Au4V12O36 | 13.762 | 19 | −164522.27660 | 7.6740 9.2316 | −0.945 | 0.0010 |
| Our DFT code | r2scan+rvv10 | 500 | K2Tl2Ag4Au4V12O36 | 13.905 | 19 | −164521.69337 | 7.5968 9.1012 | −1.090 | 0.0024 |
| Our DFT code | r2scan+rvv10 | 500 | K2Tl2Ag4Au4V12O36 | 13.900 | 19 | −164521.69624 | 7.6302 9.1079 | −1.103 | 0.0014 |
| Our DFT code | r2scan+rvv10 | 500 | K2Tl2Ag4Au4V12O36 | 13.882 | 19 | −164521.69718 | 7.6795 9.1269 | −1.103 | 0.0004 |
| Our DFT code | r2scan+rvv10 | 500 | K2Tl2Ag4Au4V12O36 | 13.870 | 19 | −164521.69794 | 7.6981 9.1381 | −1.102 | 0.0009 |
| Our DFT code | r2scan+rvv10 | 500 | K2Tl2Ag4Au4V12O36 | 13.831 | 19 | −164521.69929 | 7.7641 9.1787 | −1.050 | 0.0017 |
| Our DFT code | r2scan+rvv10 | 500 | K2Tl2Ag4Au4V12O36 | 13.872 | 19 | −164521.28384 | 7.7744 9.1498 | −0.967 | 0.0041 |
| Our DFT code | r2scan+rvv10 | 500 | K2Tl2Ag4Au4V12O36 | 13.565 | 19 | −164521.50998 | 8.0147 9.4349 | −0.364 | 0.0059 |
| Our DFT code | r2scan+rvv10 | 500 | K2Tl2Ag4Au4V12O36 | 13.490 | 19 | −164521.61703 | 7.9601 9.4960 | −0.027 | 0.0071 |
| Our DFT code | r2scan+rvv10 | 500 | K2Tl2Ag4Au4V12O36 | 13.727 | 19 | −164521.64762 | 7.6737 9.2760 | −0.621 | 0.0068 |
| Our DFT code | r2scan+rvv10 | 500 | K2Tl2Ag4Au4V12O36 | 13.731 | 19 | −164521.65502 | 7.6619 9.2638 | −0.695 | 0.0128 |
| Our DFT code | r2scan+rvv10 | 500 | K2Tl2Ag4Au4V12O36 | 13.753 | 19 | −164521.65552 | 7.6339 9.2395 | −0.762 | 0.0086 |
| Our DFT code | r2scan+rvv10 | 500 | K2Tl2Ag4Au4V12O36 | 13.800 | 19 | −164521.99462 | 7.7074 9.2013 | −0.982 | 0.0011 |
| Our DFT code | r2scan+rvv10 | 500 | K2Tl2Ag4Au4V12O36 | 13.819 | 19 | −164521.99582 | 7.6741 9.1824 | −1.000 | 0.0011 |
| Our DFT code | r2scan+rvv10 | 500 | K2Tl2Ag4Au4V12O36 | 13.838 | 19 | −164521.99609 | 7.6419 9.1643 | −1.024 | 0.0012 |
| Our DFT code | r2scan+rvv10 | 500 | K2Tl2Ag4Au4V12O36 | 13.855 | 19 | −164521.42606 | 7.8586 9.1744 | −1.059 | 0.0033 |
| Our DFT code | r2scan+rvv10 | 500 | K2Tl2Ag4Au4V12O36 | 13.636 | 19 | −164521.60801 | 8.0148 9.3810 | −0.622 | 0.0040 |
| Our DFT code | r2scan+rvv10 | 500 | K2Tl2Ag4Au4V12O36 | 13.321 | 19 | −164521.70120 | 8.2477 9.6701 | 0.273 | 0.0049 |
| Our DFT code | r2scan+rvv10 | 500 | K2Tl2Ag4Au4V12O36 | 13.595 | 19 | −164521.82555 | 7.8538 9.3965 | −0.232 | 0.0085 |
| Our DFT code | r2scan+rvv10 | 500 | K2Tl2Ag4Au4V12O36 | 13.693 | 19 | −164521.84199 | 7.7158 9.2871 | −0.555 | 0.0069 |
| Our DFT code | r2scan+rvv10 | 500 | K2Tl2Ag4Au4V12O36 | 13.745 | 19 | −164521.84419 | 7.6429 9.2312 | −0.691 | 0.0095 |
| Our DFT code | r2scan+rvv10 | 500 | K2Tl2Ag4Au4V12O36 | 13.769 | 19 | −164521.84390 | 7.6149 9.2065 | −0.729 | 0.0078 |
| Our DFT code | r2scan+rvv10 | 500 | K2Tl2Ag4Au4V12O36 | 13.761 | 19 | −164521.84420 | 7.6222 9.2147 | −0.691 | 0.0079 |
| Our DFT code | r2scan+rvv10 | 500 | K2Tl2Ag4Au4V12O36 | 13.801 | 19 | −164522.13990 | 7.6577 9.1975 | −0.993 | 0.0013 |
